# Self-consistent phonons for S4: NaZn2AsSe

Its self-consistent runs, the preliminary ones and those for corrections included. Energies and band edges depend on the cutoff and k-points, and different programs and functionals share no zero. A gap that is reported also takes in k-points off these meshes
| Program | Functional | Cutoff (eV) | Cell | Å³/atom | k-points | Energy (eV) | Band edges on its mesh (eV) | Pressure (GPa) | Largest force (eV/Å) |
| --- | --- | --- | --- | --- | --- | --- | --- | --- | --- |
| Our DFT code | r2scan+rvv10 | 500 | Na2Zn4As2Se2 | 21.062 | 14 | −36961.69300 | 7.4304 8.3139 | −0.041 | 0.0404 |
| Our DFT code | r2scan+rvv10 | 500 | Na2Zn4As2Se2 | 21.101 | 16 | −36961.71075 | 7.4407 8.2926 | 0.001 | 0.0009 |
| Our DFT code | r2scan+rvv10 | 500 | Na2Zn4As2Se2 | 21.101 | 38 | −36961.72103 | 7.4388 8.2923 | 0.004 | 0.0020 |
| Our DFT code | r2scan+rvv10 | 500 | Na2Zn4As2Se2 | 21.101 | 27 | −36961.72115 | 7.4387 8.2923 | 0.004 | 0.0020 |
| Our DFT code | r2scan+rvv10 | 500 | Na2Zn4As2Se2 | 21.101 | 72 | −36961.72150 | 7.3741 8.5510 | 0.005 | 0.0043 |
| Our DFT code | r2scan+rvv10 | 500 | Na6Zn12As6Se6 | 22.252 | 24 | −110880.56617 | 6.7278 7.6862 | 0.123 | 4.5081 |
| Our DFT code | r2scan+rvv10 | 500 | Na6Zn12As6Se6 | 22.252 | 24 | −110881.57330 | 6.9762 7.6094 | −0.389 | 2.9834 |
| Our DFT code | r2scan+rvv10 | 500 | Na6Zn12As6Se6 | 22.252 | 24 | −110881.62249 | 6.8690 7.8154 | −0.477 | 3.2659 |
| Our DFT code | r2scan+rvv10 | 500 | Na6Zn12As6Se6 | 22.252 | 24 | −110881.39571 | 6.9928 7.6447 | −0.051 | 2.5187 |
| Our DFT code | r2scan+rvv10 | 500 | Na6Zn12As6Se6 | 22.252 | 24 | −110881.93859 | 6.9824 7.6392 | −1.055 | 1.9312 |
| Our DFT code | r2scan+rvv10 | 500 | Na6Zn12As6Se6 | 22.252 | 24 | −110882.16888 | 7.0236 7.6862 | −1.093 | 2.9823 |
| Our DFT code | r2scan+rvv10 | 500 | Na6Zn12As6Se6 | 22.252 | 24 | −110881.43557 |  | −1.524 | 2.8366 |
| Our DFT code | r2scan+rvv10 | 500 | Na6Zn12As6Se6 | 22.252 | 24 | −110880.69643 | 7.1400 7.7178 | 0.213 | 4.7572 |
